# A molecule's splitting by DFT for S248: BaZn3Au5

Its self-consistent runs, the preliminary ones and those for corrections included. Energies and band edges depend on the cutoff and k-points, and different programs and functionals share no zero. A gap that is reported also takes in k-points off these meshes
| Program | Functional | Cutoff (eV) | Cell | Å³/atom | k-points | Energy (eV) | Band edges on its mesh (eV) | Pressure (GPa) | Largest force (eV/Å) |
| --- | --- | --- | --- | --- | --- | --- | --- | --- | --- |
| Our DFT code | r2scan | 500 | Ba2Au10Zn6 | 20.176 | 14 | −163526.07354 |  | 1.418 | 0.0569 |
| Our DFT code | r2scan | 500 | Ba2Au10Zn6 | 20.497 | 58 | −163526.01796 |  | 0.006 | 0.0061 |
| Our DFT code | r2scan | 500 | Ba2Au10Zn6 | 20.497 | 136 | −163526.01870 |  | 0.030 | 0.0257 |
| Our DFT code | r2scan | 500 | Au10Zn6Ba2 | 54.619 | 18 | −163521.81248 |  | −0.668 | 0.4339 |
| Our DFT code | r2scan | 500 | Au10Zn6Ba2 | 54.619 | 18 | −163521.82514 |  | −0.603 | 0.4292 |
| Our DFT code | r2scan | 500 | Au10Zn6Ba2 | 54.619 | 18 | −163521.84476 |  | −0.574 | 0.2734 |
| Our DFT code | r2scan (spin) | 500 | O2 | 975.000 | 1 | −1131.96611 | −7.3214 −3.9109 | −0.000 | 0.0026 |
| Our DFT code | r2scan (spin) | 500 | O2 | 975.000 | 1 | −1131.96611 | −7.3214 −3.9109 | −0.000 | 0.0023 |
| Our DFT code | r2scan (spin) | 500 | Au10Zn6Ba2O2 | 49.157 | 11 | −164654.89754 |  | −0.596 | 0.4245 |
| Our DFT code | r2scan | 500 | Au10Zn6Ba2 | 54.619 | 11 | −163521.91638 |  | −0.578 | 0.2869 |
| Our DFT code | r2scan (spin) | 500 | Au10Zn6Ba2O2 | 49.157 | 11 | −164654.73284 |  | −0.183 | 0.3693 |
| Our DFT code | r2scan (spin) | 500 | Au10Zn6Ba2O2 | 49.157 | 11 | −164654.60580 |  | −0.257 | 0.3443 |
| Our DFT code | r2scan (spin) | 500 | Au10Zn6Ba2O2 | 49.157 | 11 | −164654.45456 |  | 0.069 | 0.7927 |
| Our DFT code | r2scan (spin) | 500 | Au10Zn6Ba2O2 | 49.157 | 11 | −164654.91503 |  | −0.602 | 0.4312 |
| Our DFT code | r2scan (spin) | 500 | Au10Zn6Ba2O2 | 49.157 | 11 | −164655.05974 |  | −0.553 | 1.8363 |
| Our DFT code | r2scan (spin) | 500 | Au10Zn6Ba2O2 | 49.157 | 11 | −164653.90104 |  | −0.603 | 0.2885 |
| Our DFT code | r2scan (spin) | 500 | Au10Zn6Ba2O2 | 49.157 | 11 | −164653.90773 |  | −0.777 | 1.1344 |
| Our DFT code | r2scan (spin) | 500 | Au10Zn6Ba2O2 | 49.157 | 11 | −164653.89797 |  | −0.923 | 1.2203 |
| Our DFT code | r2scan (spin) | 500 | Au10Zn6Ba2O2 | 49.157 | 11 | −164653.86591 |  | −0.952 | 1.1609 |
| Our DFT code | r2scan (spin) | 500 | Au10Zn6Ba2O2 | 49.157 | 11 | −164653.86767 |  | −0.674 | 0.9055 |
| Our DFT code | r2scan (spin) | 500 | Au10Zn6Ba2O2 | 49.157 | 11 | −164653.79186 |  | −0.658 | 0.8204 |
| Our DFT code | r2scan (spin) | 500 | Au10Zn6Ba2O2 | 49.157 | 11 | −164653.98256 |  | −1.089 | 1.4512 |
| Our DFT code | r2scan (spin) | 500 | Au10Zn6Ba2O2 | 49.157 | 11 | −164654.64744 |  | −0.456 | 0.5010 |
| Our DFT code | r2scan (spin) | 500 | Au10Zn6Ba2O2 | 49.157 | 11 | −164654.57732 |  | −0.508 | 0.5460 |
| Our DFT code | r2scan (spin) | 500 | Au10Zn6Ba2O2 | 49.157 | 11 | −164654.80397 |  | −0.441 | 0.5143 |
| Our DFT code | r2scan (spin) | 500 | Au10Zn6Ba2O2 | 49.157 | 11 | −164654.89236 |  | −0.360 | 0.5549 |
| Our DFT code | r2scan (spin) | 500 | Au10Zn6Ba2O2 | 49.157 | 11 | −164654.98552 |  | −0.315 | 0.6363 |
| Our DFT code | r2scan (spin) | 500 | Au10Zn6Ba2O2 | 49.157 | 11 | −164655.06406 |  | −0.296 | 0.6529 |
| Our DFT code | r2scan (spin) | 500 | Au10Zn6Ba2O2 | 49.157 | 11 | −164655.08655 |  | −0.359 | 0.4972 |
| Our DFT code | r2scan (spin) | 500 | Au10Zn6Ba2O2 | 49.157 | 11 | −164653.86343 |  | −0.613 | 1.2643 |
| Our DFT code | r2scan (spin) | 500 | Au10Zn6Ba2O2 | 49.157 | 11 | −164653.89727 |  | −0.538 | 0.6105 |
| Our DFT code | r2scan (spin) | 500 | Au10Zn6Ba2O2 | 49.157 | 11 | −164653.92523 |  | −0.432 | 0.5945 |
| Our DFT code | r2scan (spin) | 500 | Au10Zn6Ba2O2 | 49.157 | 11 | −164653.94612 |  | −0.498 | 0.3202 |
| Our DFT code | r2scan (spin) | 500 | Au10Zn6Ba2O2 | 49.157 | 11 | −164653.95580 |  | −0.525 | 0.4500 |
| Our DFT code | r2scan (spin) | 500 | Au10Zn6Ba2O2 | 49.157 | 11 | −164653.96018 |  | −0.508 | 0.3160 |
| Our DFT code | r2scan (spin) | 500 | Au10Zn6Ba2O2 | 49.157 | 11 | −164653.96090 |  | −0.520 | 0.3129 |
| Our DFT code | r2scan (spin) | 500 | Au10Zn6Ba2O2 | 49.157 | 11 | −164653.96118 |  | −0.510 | 0.3214 |
| Our DFT code | r2scan (spin) | 500 | Au10Zn6Ba2O2 | 49.157 | 11 | −164653.96184 |  | −0.526 | 0.3145 |
| Our DFT code | r2scan (spin) | 500 | Au10Zn6Ba2O2 | 49.157 | 11 | −164653.95678 |  | −0.547 | 0.2973 |
| Our DFT code | r2scan (spin) | 500 | Au10Zn6Ba2O2 | 49.157 | 11 | −164655.15550 |  | −0.290 | 0.3452 |
| Our DFT code | r2scan (spin) | 500 | Au10Zn6Ba2O2 | 49.157 | 11 | −164654.65801 |  | −0.313 | 0.3653 |
| Our DFT code | r2scan (spin) | 500 | Au10Zn6Ba2O2 | 49.157 | 11 | −164655.10306 |  | −0.258 | 0.4259 |
| Our DFT code | r2scan (spin) | 500 | Au10Zn6Ba2O2 | 49.157 | 11 | −164655.00297 |  | −0.261 | 0.4132 |
| Our DFT code | r2scan (spin) | 500 | Au10Zn6Ba2O2 | 49.157 | 11 | −164655.17315 |  | −0.291 | 0.3391 |
| Our DFT code | r2scan (spin) | 500 | Au10Zn6Ba2O2 | 49.157 | 11 | −164655.11973 |  | −0.305 | 0.3674 |
| Our DFT code | r2scan (spin) | 500 | Au10Zn6Ba2O2 | 49.157 | 11 | −164656.96117 |  | −0.497 | 0.7529 |
| Our DFT code | r2scan (spin) | 500 | Au10Zn6Ba2O2 | 49.157 | 26 | −164654.87024 |  | −0.603 | 0.4521 |
| Our DFT code | r2scan | 500 | Au10Zn6Ba2 | 54.619 | 26 | −163521.83001 |  | −0.568 | 0.2639 |
| Our DFT code | r2scan | 500 | Au10Zn6Ba2 | 54.619 | 11 | −163521.91751 |  | −0.579 | 0.2914 |
| Our DFT code | r2scan (spin) | 500 | Au10Zn6Ba2O2 | 49.157 | 26 | −164653.88471 |  | −0.519 | 0.2852 |
| Our DFT code | r2scan (spin) | 500 | Au10Zn6Ba2O2 | 49.157 | 26 | −164655.14944 |  | −0.289 | 0.3546 |
| Our DFT code | r2scan (spin) | 500 | Au10Zn6Ba2O2 | 49.157 | 26 | −164657.00918 |  | −0.511 | 0.7431 |
